# Thermoelectric transport: CeCr2AgO8, polymorph S44

The nominal charges in CeCr2AgO8 are Ce +3, Cr +6, Ag +1 and O -2.

Conditions
Spin–orbit coupling is left out, though it's strong in the open f shell of Ce. So the moments are of spin alone, and wherever f states carry the current these values may be off by far more than their error bars.

Seebeck coefficient from the bands alone at 300 K, by net doping, for S44 with a gap of 1.60 eV, in μV/K (VASP, r²SCAN+U without spin–orbit coupling; BoltzTraP2; ± is the largest change with a tenth of the k-points left out)
| State | Carriers | 10¹⁸ per cm³ | 10¹⁹ | 10²⁰ | 10¹⁹, with the rate following the density of states |
| --- | --- | --- | --- | --- | --- |
| S44 | holes (too heavy for band transport) | +758 | +560 ± 3 | +362 | +501 |
| S44 | electrons (too heavy for band transport) | −676 | −478 ± 1 | −281 | −434 |

Spins
U − J is 4.9 eV on Ce f, as fixed by matching HSE06's gap in this compound. The moments were started parallel, as in the lowest of the calculated orders, and the cell ended with 2.0 μB. That state is kept at every temperature. That parts the two spins' edges by 43 meV for holes and 18 meV for electrons. Once heat disorders the moments both spins would count alike, which can double a band's effective density of states and add up to (k/e) ln 2 to the size of its Seebeck coefficient.

No power factor or zT
Neither is given for holes and electrons, since their scattering wasn't calculated.
